# A search for the first reaction for F1-1: AlCrGaAgBr8O

Its self-consistent runs, the preliminary ones and those for corrections included. Energies and band edges depend on the cutoff and k-points, and different programs and functionals share no zero
| Program | Functional | Cutoff (eV) | Cell | Å³/atom | k-points | Energy (eV) | Pressure (GPa) | Largest force (eV/Å) |
| --- | --- | --- | --- | --- | --- | --- | --- | --- |
| VASP | r2scan+rvv10 (spin) | 500 | Al2Br6 | 28.460 | 10 | −101.70177 |  | 0.0433 |
| VASP | r2scan+rvv10 | 600 | Al2Br6 | 26.944 | 7 | −101.73501 | −0.002 | 0.0038 |
| VASP | r2scan+rvv10 | 600 | Al2Br6 | 26.944 | 33 | −101.73824 | 0.012 | 0.0031 |
| VASP | r2scan+rvv10 (spin) | 500 | Al4O6 | 8.514 | 13 | −95.09788 |  | 0.0294 |
| VASP | r2scan+rvv10 | 600 | Al4O6 | 8.441 | 10 | −95.10422 | 0.030 | 0.0027 |
| VASP | r2scan+rvv10 | 600 | Al4O6 | 8.441 | 32 | −95.10554 | 0.064 | 0.0028 |
| VASP | r2scan+rvv10 (spin) | 500 | Cr2Br6 | 28.369 | 5 | −119.93638 |  | 0.0331 |
| VASP | r2scan+rvv10 (spin) | 600 | Cr2Br6 | 26.500 | 4 | −120.01671 | −0.007 | 0.0011 |
| VASP | r2scan+rvv10 | 500 | Cr2Br6 | 26.500 | 5 | −114.64652 |  | 0.4905 |
| VASP | r2scan+rvv10 (spin) | 500 | Cr2Br6 | 26.500 | 5 | −119.98254 |  | 0.0041 |
| VASP | r2scan+rvv10 (spin) | 500 | Cr2Br6 | 26.500 | 5 | −119.95065 |  | 0.0166 |
| VASP | r2scan+rvv10 (spin) | 500 | Cr4Br12 | 26.500 | 4 | −239.95921 |  | 0.0073 |
| VASP | r2scan+rvv10 (spin) | 500 | Cr2Br6 | 26.500 | 8 | −119.98251 |  | 0.0044 |
| VASP | r2scan+rvv10 (spin) | 500 | Cr4Br12 | 26.500 | 4 | −239.89876 |  | 0.0161 |
| VASP | r2scan+rvv10 (spin) | 600 | Cr2Br6 | 26.500 | 19 | −120.01570 | 0.071 | 0.0031 |
| VASP | r2scan+rvv10 (spin) | 500 | Ga2Ag2Br8 | 34.100 | 6 | −173.09906 |  | 0.0090 |
| VASP | r2scan+rvv10 | 600 | Ga2Ag2Br8 | 32.304 | 4 | −173.15267 | −0.009 | 0.0014 |
| VASP | r2scan+rvv10 | 600 | Ga2Ag2Br8 | 32.304 | 12 | −173.19628 | −0.064 | 0.0127 |
| VASP | r2scan+rvv10 (spin) | 500 | Al4Br12 | 35.867 | 6 | −202.96089 |  | 0.0739 |
| VASP | r2scan+rvv10 | 600 | Al4Br12 | 32.164 | 5 | −203.10776 | 0.010 | 0.0068 |
| VASP | r2scan+rvv10 | 600 | Al4Br12 | 32.164 | 18 | −203.11099 | 0.019 | 0.0074 |
| VASP | r2scan+rvv10 (spin) | 500 | Cr4O6 | 9.773 | 13 | −125.14555 |  | 0.0436 |
| VASP | r2scan+rvv10 (spin) | 600 | Cr4O6 | 9.686 | 10 | −125.20748 | 0.102 | 0.0005 |
| VASP | r2scan+rvv10 | 500 | Cr4O6 | 9.686 | 13 | −117.00098 |  | 1.2994 |
| VASP | r2scan+rvv10 (spin) | 500 | Cr4O6 | 9.686 | 13 | −125.14691 |  | 0.0029 |
| VASP | r2scan+rvv10 (spin) | 500 | Cr4O6 | 9.686 | 13 | −125.13954 |  | 0.4577 |
| VASP | r2scan+rvv10 (spin) | 500 | Cr4O6 | 9.686 | 13 | −125.25606 |  | 0.2017 |
| VASP | r2scan+rvv10 (spin) | 500 | Cr4O6 | 9.686 | 13 | −125.39213 |  | 0.3998 |
| VASP | r2scan+rvv10 (spin) | 500 | Cr8O12 | 9.686 | 16 | −250.62409 |  | 0.5019 |
| VASP | r2scan+rvv10 (spin) | 600 | Cr4O6 | 9.569 | 10 | −125.51719 | 0.011 | 0.0075 |
| VASP | r2scan+rvv10 (spin) | 600 | Cr8O12 | 9.587 | 8 | −250.88161 | 0.012 | 0.0080 |
| VASP | r2scan+rvv10 (spin) | 500 | Ag3Br4 | 25.989 | 13 | −111.27051 |  | 0.0939 |
| VASP | r2scan+rvv10 (spin) | 600 | Ag3Br4 | 25.056 | 19 | −111.34397 | −0.074 | 0.0084 |
| VASP | r2scan+rvv10 (spin) | 600 | Ag3Br4 | 25.055 | 19 | −111.34416 | −0.065 | 0.0078 |
| VASP | r2scan+rvv10 (spin) | 500 | Ag3Br4 | 25.056 | 28 | −111.28825 |  | 0.0154 |
| VASP | r2scan+rvv10 | 500 | Ag3Br4 | 25.056 | 28 | −111.28825 |  | 0.0149 |
| VASP | r2scan+rvv10 (spin) | 500 | Ag3Br4 | 25.056 | 28 | −111.28825 |  | 0.0144 |
| VASP | r2scan+rvv10 (spin) | 500 | Ag3Br4 | 25.056 | 28 | −111.28825 |  | 0.0149 |
| VASP | r2scan+rvv10 | 600 | Ag3Br4 | 25.056 | 80 | −111.35176 | −0.073 | 0.0223 |
| VASP | r2scan+rvv10 (spin) | 500 | Cr2Br6 | 31.342 | 5 | −119.78610 |  | 0.0491 |
| VASP | r2scan+rvv10 (spin) | 600 | Cr2Br6 | 26.516 | 4 | −120.01693 | −0.064 | 0.0119 |
| VASP | r2scan+rvv10 (spin) | 600 | Cr2Br6 | 26.514 | 4 | −120.01679 | 0.004 | 0.0026 |
| VASP | r2scan+rvv10 | 500 | Cr2Br6 | 26.514 | 5 | −114.64656 |  | 0.4921 |
| VASP | r2scan+rvv10 (spin) | 500 | Cr2Br6 | 26.514 | 5 | −119.98250 |  | 0.0037 |
| VASP | r2scan+rvv10 (spin) | 500 | Cr2Br6 | 26.514 | 5 | −119.95059 |  | 0.0203 |
| VASP | r2scan+rvv10 (spin) | 500 | Cr4Br12 | 26.514 | 4 | −239.95922 |  | 0.0054 |
| VASP | r2scan+rvv10 (spin) | 500 | Cr2Br6 | 26.514 | 8 | −119.98243 |  | 0.0060 |
| VASP | r2scan+rvv10 (spin) | 500 | Cr4Br12 | 26.514 | 4 | −239.89871 |  | 0.0188 |
| VASP | r2scan+rvv10 (spin) | 600 | Cr2Br6 | 26.514 | 19 | −120.01572 | 0.070 | 0.0009 |
| VASP | r2scan+rvv10 (spin) | 500 | Cr2Br6 | 31.342 | 14 | −119.78608 |  | 0.0490 |
| VASP | r2scan+rvv10 (spin) | 500 | Cr2Br6 | 31.342 | 14 | −119.75584 |  | 0.0468 |
| VASP | r2scan+rvv10 (spin) | 500 | Cr4Br12 | 31.342 | 8 | −239.57105 |  | 0.0500 |
| VASP | r2scan+rvv10 (spin) | 500 | Ga2Br8Ag1 | 34.728 | 8 | −153.33611 |  | 0.0935 |
| VASP | r2scan+rvv10 (spin) | 600 | Ga2Br8Ag1 | 32.482 | 8 | −153.44392 | −0.021 | 0.0144 |
| VASP | r2scan+rvv10 (spin) | 600 | Ga2Br8Ag1 | 32.482 | 24 | −153.44106 | −0.021 | 0.0144 |
| VASP | r2scan+rvv10 | 500 | Ga2Br8Ag1 | 32.482 | 9 | −153.30847 |  | 0.0605 |
| VASP | r2scan+rvv10 (spin) | 500 | Ga2Br8Ag1 | 32.482 | 9 | −153.41080 |  | 0.0232 |
| VASP | r2scan+rvv10 (spin) | 500 | Ga4Br16Ag2 | 32.482 | 6 | −306.82123 |  | 0.0233 |
| VASP | r2scan+rvv10 (spin) | 500 | Ga2Br8Ag1 | 32.482 | 12 | −153.41139 |  | 0.0233 |
| VASP | r2scan+rvv10 (spin) | 600 | Ga2Br8Ag1 | 32.482 | 21 | −153.44100 | −0.022 | 0.0144 |
